# Phonons of AgF in DFT: Ag4B2OF8

Calculated with VASP (r²SCAN+rVV10) and phonopy.

## The displacements

| Run | Atom | Displacement (Å) | Energy above the undisplaced cell (meV) | Restoring force over displacement (eV/Å²) | Electronic steps |
| --- | --- | --- | --- | --- | --- |
| 1 | F 1 | 0.0000 0.0141 0.0141 | 0.13 | 2.816 | 11 |
| 2 | Ag 28 | 0.0000 0.0141 0.0141 | 0.32 | 3.737 | 11 |
| 3 | F 1 | 0.0000 −0.0141 −0.0141 | 0.13 | 2.816 | 11 |
| 4 | Ag 28 | 0.0000 −0.0141 −0.0141 | 0.32 | 3.734 | 11 |

## The run that the report quotes

```
DAV:   5    -0.644131287447E+03    0.32475E-02   -0.12183E-02 10728   0.488E-01    0.100E-01
DAV:   6    -0.644131392366E+03   -0.10492E-03   -0.84532E-04  9368   0.116E-01    0.559E-02
DAV:   7    -0.644131353848E+03    0.38518E-04   -0.27050E-04  9512   0.989E-02    0.293E-02
DAV:   8    -0.644131378358E+03   -0.24510E-04   -0.49534E-05  8656   0.349E-02    0.854E-03
DAV:   9    -0.644131391616E+03   -0.13259E-04   -0.61699E-06  5392   0.114E-02    0.136E-03
DAV:  10    -0.644131388886E+03    0.27302E-05   -0.11573E-06  3760   0.649E-03    0.941E-04
DAV:  11    -0.644131388149E+03    0.73682E-06   -0.60358E-07  3752   0.443E-03
   1 F= -.64413139E+03 E0= -.64412447E+03  d E =-.138343E-01
```

```
  FREE ENERGIE OF THE ION-ELECTRON SYSTEM (eV)
  ---------------------------------------------------
  free  energy   TOTEN  =      -644.13138815 eV

  energy  without entropy=     -644.11755387  energy(sigma->0) =     -644.12447101
 POSITION                                       TOTAL-FORCE (eV/Angst)
 -----------------------------------------------------------------------------------
      2.44361      2.44361      2.44361        -0.001933     -0.001015     -0.001015
      2.44361      4.88721      4.88721        -0.000063     -0.000834     -0.000834
      2.44361      7.33082      7.33082         0.002006     -0.001007     -0.001007
      4.88721      2.44361      4.88721        -0.000000      0.022120     -0.000568
      4.88721      4.88721      7.33082         0.000000     -0.001113      0.024276
      4.88721      7.33082      9.77443         0.000000     -0.002098     -0.002125
      7.33082      2.44361      7.33082        -0.000008      0.000957      0.000955
      7.33082      4.88721      9.77443        -0.001174      0.000144     -0.000965
      7.33082      7.33082     12.21804         0.001153     -0.000922      0.000135
      4.88721      4.88721      2.44361         0.000000     -0.000568      0.022120
      4.88721      7.33082      4.88721         0.000000      0.024276     -0.001113
      4.88721      9.77443      7.33082         0.000000     -0.002125     -0.002098
      7.33082      4.88721      4.88721         0.000063     -0.000834     -0.000834
      7.33082      7.33082      7.33082        -0.002006     -0.001007     -0.001007
      7.33082      9.77443      9.77443         0.001933     -0.001015     -0.001015
      9.77443      4.88721      7.33082        -0.001153      0.000135     -0.000922
      9.77443      7.33082      9.77443         0.000008      0.000955      0.000957
      9.77443      9.77443     12.21804         0.001174     -0.000965      0.000144
      7.33082      7.33082      2.44361        -0.000008      0.000955      0.000957
      7.33082      9.77443      4.88721        -0.001174     -0.000965      0.000144
      7.33082     12.21804      7.33082         0.001153      0.000135     -0.000922
      9.77443      7.33082      4.88721        -0.001153     -0.000922      0.000135
      9.77443      9.77443      7.33082         0.000008      0.000957      0.000955
      9.77443     12.21804      9.77443         0.001174      0.000144     -0.000965
     12.21804      7.33082      7.33082         0.000000      0.000218      0.000218
     12.21804      9.77443      9.77443         0.000000      0.000221      0.000221
     12.21804     12.21804     12.21804         0.000000     -0.000457     -0.000457
      4.88721      4.90136      4.90136         0.000000     -0.052847     -0.052847
      4.88721      7.33082      7.33082         0.000000      0.006608      0.006608
      4.88721      2.44361      2.44361         0.000000      0.006437      0.006437
      7.33082      4.88721      7.33082         0.005148     -0.000857      0.001382
      7.33082      7.33082      9.77443         0.000016      0.000842      0.000842
      7.33082      2.44361      4.88721        -0.005084      0.001407     -0.000829
      2.44361      4.88721      2.44361         0.005084     -0.000829      0.001407
      2.44361      7.33082      4.88721        -0.005148      0.001382     -0.000857
      2.44361      2.44361      0.00000        -0.000016      0.000842      0.000842
      7.33082      7.33082      4.88721         0.005148      0.001382     -0.000857
      7.33082      9.77443      7.33082         0.000016      0.000842      0.000842
      7.33082      4.88721      2.44361        -0.005084     -0.000829      0.001407
      9.77443      7.33082      7.33082         0.000944     -0.000085     -0.000085
      9.77443      9.77443      9.77443        -0.000922     -0.000104     -0.000104
      9.77443      4.88721      4.88721        -0.000010      0.000279      0.000279
      4.88721      7.33082      2.44361         0.000000     -0.003700     -0.003745
      4.88721      9.77443      4.88721         0.000000      0.002802      0.000240
      4.88721      4.88721      0.00000         0.000000      0.000298      0.002782
      2.44361      2.44361      4.88721         0.005084      0.001407     -0.000829
      2.44361      4.88721      7.33082        -0.005148     -0.000857      0.001382
      2.44361      0.00000      2.44361        -0.000016      0.000842      0.000842
      4.88721      2.44361      7.33082         0.000000     -0.003745     -0.003700
      4.88721      4.88721      9.77443         0.000000      0.000240      0.002802
      4.88721      0.00000      4.88721         0.000000      0.002782      0.000298
      0.00000      2.44361      2.44361         0.000922     -0.000104     -0.000104
      0.00000      4.88721      4.88721         0.000010      0.000279      0.000279
      0.00000      0.00000      0.00000        -0.000944     -0.000085     -0.000085
 -----------------------------------------------------------------------------------
    total drift:                                0.000002     -0.001546     -0.001546
```

## Frequencies at the wave vectors that the supercell holds, in THz

(0.333, −0.333, 0.333): 0.87i 0.77 2.98 4.79 7.07 7.23

(0.333, 0.333, 0.000): 0.75i 0.75i 2.87 6.54 6.54 6.98

(0.000, 0.000, −0.333): 1.53 1.53 3.24 4.28 4.28 8.48
